# More states and competing phases in DFT: Mg5Sb4S2O9

DFT here is VASP in r²SCAN+rVV10.

Sb2S3, as DFT relaxed it:
Pnma; a 11.474, b 3.845, c 11.195, α 90.0, β 90.0, γ 90.0
Sb 4c 0.852 0.750 0.465
Sb 4c 0.971 0.250 0.173
S 4c 0.876 0.750 0.061
S 4c 0.049 0.750 0.377
S 4c 0.295 0.250 0.191
Sb has 3 or 5 S at 2.47–2.84 Å.

The relaxation of Sb2S3 on the coarser k-mesh, printed by the script:
step   energy/eV  volume/Å³  force/(eV/Å)  pressure/GPa  cycles
   1  -302.89899    516.217        0.0794        -0.711       8
   2   -302.9469    505.945         0.094        -0.321      10
   3  -302.97029    494.394        0.0212         0.026      11
   4  -302.97078    493.899        0.0086          0.08       9

VASP's OSZICAR for Sb2S3, on the final 6×2×2 k-mesh:
       N       E                     dE             d eps       ncg     rms          rms(c)
DAV:   1    -0.302956865319E+03   -0.30296E+03   -0.66050E+00  7176   0.140E+01    0.320E+00
DAV:   2    -0.302944603654E+03    0.12262E-01   -0.37219E-01  7192   0.819E+00    0.230E+00
DAV:   3    -0.302962773516E+03   -0.18170E-01   -0.14067E-01  7824   0.244E+00    0.615E-01
DAV:   4    -0.302960375871E+03    0.23976E-02   -0.20345E-02  7288   0.198E+00    0.252E-01
DAV:   5    -0.302960318124E+03    0.57747E-04   -0.30772E-03  7264   0.586E-01    0.871E-02
DAV:   6    -0.302960334243E+03   -0.16120E-04   -0.38176E-04  7048   0.303E-01    0.484E-02
DAV:   7    -0.302960299722E+03    0.34521E-04   -0.49717E-05  4616   0.115E-01    0.171E-02
DAV:   8    -0.302960325215E+03   -0.25493E-04   -0.54852E-06  3304   0.655E-02    0.694E-03
DAV:   9    -0.302960315365E+03    0.98498E-05   -0.39006E-06  3232   0.475E-02    0.420E-03
DAV:  10    -0.302960320280E+03   -0.49145E-05   -0.31818E-06  3016   0.442E-02
   1 F= -.30296032E+03 E0= -.30296032E+03  d E =-.149772E-27

Sb2S2O, as DFT relaxed it:
P-1; a 5.857, b 8.141, c 10.737, α 101.0, β 103.2, γ 110.3
Sb 2i 0.330 0.352 0.092
Sb 2i 0.368 0.873 0.141
Sb 2i 0.987 0.340 0.370
Sb 2i 0.965 0.832 0.368
S 2i 0.771 0.478 0.088
S 2i 0.772 0.952 0.089
S 2i 0.493 0.808 0.703
S 2i 0.511 0.290 0.694
O 2i 0.929 0.587 0.429
O 2i 0.968 0.102 0.432
Sb has 3 or 4 S/O at 2.02–2.66 Å.

The relaxation of Sb2S2O on the coarser k-mesh, printed by the script:
step   energy/eV  volume/Å³  force/(eV/Å)  pressure/GPa  cycles
   1  -302.14002    477.083        0.1007         -1.07      12
   2  -302.20358    467.592        0.0996        -0.809      11
   3  -302.26556    453.886        0.0792        -0.264      12
   4  -302.27485    442.319        0.0438         0.159      12
   5  -302.27774    445.041        0.0125         0.083      12
   6  -302.27774    446.744        0.0123         0.035      12

VASP's OSZICAR for Sb2S2O, on the final 5×3×3 k-mesh:
       N       E                     dE             d eps       ncg     rms          rms(c)
DAV:   1    -0.302262444827E+03   -0.30226E+03   -0.52046E+00 10048   0.263E+01    0.257E+00
DAV:   2    -0.302263817127E+03   -0.13723E-02   -0.91179E-01 10760   0.162E+01    0.195E+00
DAV:   3    -0.302274175237E+03   -0.10358E-01   -0.24298E-01 10928   0.877E+00    0.108E+00
DAV:   4    -0.302270915539E+03    0.32597E-02   -0.80175E-02 10424   0.416E+00    0.803E-01
DAV:   5    -0.302272712383E+03   -0.17968E-02   -0.26667E-02 11152   0.175E+00    0.262E-01
DAV:   6    -0.302272488497E+03    0.22389E-03   -0.50879E-03 11000   0.985E-01    0.206E-01
DAV:   7    -0.302272696269E+03   -0.20777E-03   -0.17770E-03 11128   0.429E-01    0.154E-01
DAV:   8    -0.302272505158E+03    0.19111E-03   -0.21674E-04 10040   0.302E-01    0.101E-01
DAV:   9    -0.302272486421E+03    0.18737E-04   -0.46385E-04  8344   0.169E-01    0.352E-02
DAV:  10    -0.302272466311E+03    0.20110E-04   -0.22584E-05  5880   0.858E-02    0.201E-02
DAV:  11    -0.302272461755E+03    0.45558E-05   -0.63084E-06  4672   0.723E-02
   1 F= -.30227246E+03 E0= -.30227246E+03  d E =-.279049E-18

SbS, as DFT relaxed it:
C2/c; a 10.451, b 10.032, c 9.065, α 90.0, β 103.0, γ 90.0
Sb 8f 0.000 0.792 0.035
Sb 8f 0.826 0.581 0.116
S 4e 0.000 0.939 0.250
S 4e 0.000 0.432 0.250
S 8f 0.792 0.685 0.345
Sb has 2 S at 2.43–2.45 Å.

The relaxation of SbS on the coarser k-mesh, printed by the script:
step   energy/eV  volume/Å³  force/(eV/Å)  pressure/GPa  cycles
   1   -268.4746    515.164        0.2188        -0.946      11
   2  -268.53475    504.926        0.2199        -0.851      10
   3  -268.63473    488.234        0.1851        -0.587      11
   4  -268.70036     474.33        0.0843        -0.213      10
   5  -268.71912    461.354        0.0397         0.184      11
   6  -268.71424    459.685        0.0588         0.247      12
   7  -268.72281    464.281        0.0216         0.034      12
   8  -268.72295    463.797        0.0219         0.039      13
   9  -268.72454     462.97        0.0082         0.062      11

VASP's OSZICAR for SbS, on the final 3×3×3 k-mesh:
       N       E                     dE             d eps       ncg     rms          rms(c)
DAV:   1    -0.268720888635E+03   -0.26872E+03   -0.52167E+00  3944   0.172E+01    0.251E+00
DAV:   2    -0.268708549647E+03    0.12339E-01   -0.40527E-01  3776   0.131E+01    0.188E+00
DAV:   3    -0.268724735401E+03   -0.16186E-01   -0.15654E-01  4088   0.317E+00    0.894E-01
DAV:   4    -0.268725679549E+03   -0.94415E-03   -0.22436E-02  3992   0.411E+00    0.269E-01
DAV:   5    -0.268725499471E+03    0.18008E-03   -0.39046E-03  3912   0.155E+00    0.878E-02
DAV:   6    -0.268725604282E+03   -0.10481E-03   -0.11319E-03  4048   0.624E-01    0.795E-02
DAV:   7    -0.268725547297E+03    0.56986E-04   -0.26599E-04  3688   0.413E-01    0.633E-02
DAV:   8    -0.268725593011E+03   -0.45714E-04   -0.35137E-05  2408   0.123E-01    0.206E-02
DAV:   9    -0.268725597445E+03   -0.44341E-05   -0.65665E-06  1752   0.526E-02
   1 F= -.26872560E+03 E0= -.26872560E+03  d E =-.163820E-19
